# Excerpts of the magnetic runs: Zn5Fe5Co5Br24O3 (part 3 of 4)

These runs are our DFT code's, and start from VASP's structure. Unless another functional is named they are based on r²SCAN, with a Hubbard U where the polymorph has one.

The nominal charges in Zn5Fe5Co5Br24O3 are Zn +2, Fe +2, Co +2, Br -1 and O -2.

Our DFT code, linear response in r²SCAN+U, polymorph S513, in the lowest state of the search below, with U in = Co 3.89 eV, Fe 3.39 eV, cell repeated 2×1×1
Crystal: 84 atoms, lattice volume = 2002.441 Å³
Fe (atom 3 and its equivalents): n₀ = 6.2728, χ₀ = -0.0868 eV⁻¹, χ = -0.0672 eV⁻¹, U = 3.360 eV
Fe (atom 4 and its equivalents): n₀ = 6.2712, χ₀ = -0.0870 eV⁻¹, χ = -0.0670 eV⁻¹, U = 3.427 eV
Fe (atom 5 and its equivalents): n₀ = 6.2715, χ₀ = -0.0868 eV⁻¹, χ = -0.0669 eV⁻¹, U = 3.419 eV
Fe (atom 6 and its equivalents): n₀ = 6.2702, χ₀ = -0.0846 eV⁻¹, χ = -0.0627 eV⁻¹, U = 4.119 eV
Fe (atom 7 and its equivalents): n₀ = 6.2702, χ₀ = -0.0871 eV⁻¹, χ = -0.0670 eV⁻¹, U = 3.434 eV
Co (atom 8 and its equivalents): n₀ = 7.2751, χ₀ = -0.0950 eV⁻¹, χ = -0.0693 eV⁻¹, U = 3.892 eV
Co (atom 9 and its equivalents): n₀ = 7.2737, χ₀ = -0.0947 eV⁻¹, χ = -0.0692 eV⁻¹, U = 3.883 eV
Co (atom 10 and its equivalents): n₀ = 7.2737, χ₀ = -0.0947 eV⁻¹, χ = -0.0692 eV⁻¹, U = 3.886 eV
(the other sites' lines are left out, though they count in each element's mean)



Occupation-matrix control in r²SCAN+U, polymorph S513, Fe with 6 electrons: 9 of 9 starts converged (the shell has 5 high-spin fillings), and the lowest 9 are listed
start                         above lowest (eV an ion)  gap (eV)  moments (μB)
↑ z2 xz yz x2-y2 xy, ↓ z2     0.0000                    2.66      Fe |m| 3.21 to 3.65 Co |m| 2.70 to 2.71
↑ z2 xz yz x2-y2 xy, ↓ xz     0.0002                    2.66      Fe |m| 3.21 to 3.65 Co |m| 2.70 to 2.71
↑ z2 xz yz x2-y2 xy, ↓ xy     0.0038                    2.73      Fe |m| 3.21 to 3.65 Co |m| 2.70 to 2.71
↑ z2 xz yz x2-y2 xy, ↓ yz     0.0044                    2.67      Fe |m| 3.21 to 3.65 Co |m| 2.70 to 2.71
↑ z2 xz yz x2-y2 xy, ↓ x2-y2  0.0045                    2.67      Fe |m| 3.21 to 3.65 Co |m| 2.70 to 2.71
↑ z2 xz yz xy, ↓ xz xy        1.1987                    1.91      Fe |m| 1.65 to 1.94 Co |m| 2.70 to 2.71
↑ z2 xz yz xy, ↓ xz yz        1.2054                    1.88      Fe |m| 1.65 to 1.94 Co |m| 2.70 to 2.71
↑ xz yz xy, ↓ xz yz xy        1.2078                    3.07      Fe |m| 0.00 to 0.02 Co |m| 2.70 to 2.71
↑ z2 xz yz, ↓ z2 xz yz        1.2377                    1.93      Fe |m| 0.02 to 1.93 Co |m| 2.70 to 2.71

Occupation-matrix control in r²SCAN+U, polymorph S513, Co with 7 electrons: 12 of 12 starts converged (the shell has 10 high-spin fillings), and the lowest 10 are listed
start                            above lowest (eV an ion)  gap (eV)  moments (μB)
↑ z2 xz yz x2-y2 xy, ↓ x2-y2 xy  0.0000                    2.66      Fe |m| 3.21 to 3.65 Co |m| 2.70 to 2.71
↑ z2 xz yz x2-y2 xy, ↓ xz yz     0.1703                    2.25      Fe |m| 3.21 to 3.65 Co |m| 2.68 to 2.68 Br |m| 0.00 to 0.12
↑ z2 xz yz x2-y2 xy, ↓ yz xy     0.1712                    2.27      Fe |m| 3.21 to 3.65 Co |m| 2.68 to 2.68 Br |m| 0.00 to 0.12
↑ z2 xz yz x2-y2 xy, ↓ xz xy     0.1730                    2.24      Fe |m| 3.21 to 3.65 Co |m| 2.68 to 2.68 Br |m| 0.00 to 0.11
↑ z2 xz yz x2-y2 xy, ↓ z2 xy     0.6123                    2.37      Fe |m| 3.21 to 3.65 Co |m| 2.76 to 2.77
↑ z2 xz yz x2-y2 xy, ↓ z2 yz     0.6136                    2.41      Fe |m| 3.21 to 3.65 Co |m| 2.76 to 2.76
↑ z2 xz yz x2-y2 xy, ↓ yz x2-y2  0.6136                    2.40      Fe |m| 3.21 to 3.65 Co |m| 2.76 to 2.76
↑ z2 xz yz x2-y2 xy, ↓ z2 xz     0.6210                    2.27      Fe |m| 3.21 to 3.65 Co |m| 2.76 to 2.77
↑ z2 xz yz x2-y2 xy, ↓ xz x2-y2  0.6210                    2.27      Fe |m| 3.21 to 3.65 Co |m| 2.76 to 2.77
↑ xz yz x2-y2 xy, ↓ xz yz xy     1.2649                    0.35      Fe |m| 3.21 to 3.64 Co |m| 1.20 to 1.21 Br |m| 0.00 to 0.13

U-ramping in r²SCAN+U, polymorph S513
share of U  E (eV)         gap (eV)
0           -133477.33482  0.09
0.1         -133476.60124  0.144
0.2         -133475.90891  0.384
0.4         -133474.60832  0.965
0.6         -133473.40069  1.544
0.8         -133472.27493  2.112
1           -133471.22479  2.665

The routes to the ground state at that U, polymorph S513. Each is named for its start, which the run is free to leave. The fillings tried have the nominal charge's count of electrons, or one within an electron of it. Where none of them beat the state that the search began with, an element's lowest filling is that state's
route                          E (eV)         gap (eV)  moments (μB)
lowest of all                  -133471.2254   2.664     Fe +3.65,+3.64,+3.64,+3.21,+3.64 Co +2.70,+2.71,+2.71,+2.71,+2.71
each element's lowest filling  -133471.22527  2.658     Fe +3.65,+3.64,+3.64,+3.21,+3.64 Co +2.70,+2.71,+2.71,+2.71,+2.71
Our code's search              -133471.22509  2.701     Fe +3.65,+3.64,+3.64,+3.21,+3.64 Co -2.70,-2.70,-2.71,-2.70,-2.71
U-ramping                      -133471.22479  2.665     Fe +3.65,+3.64,+3.64,+3.21,+3.64 Co +2.70,+2.71,+2.71,+2.71,+2.71

Unlike fillings after relaxation of the cell and atoms in r²SCAN+U+D4, polymorph S513. The spin orders are calculated on filling 2
state      atoms  volume (Å³ an atom)  space group  E (eV)         gap (eV)  moments (μB)
filling 1  42     24.68                P1           -133475.82819  2.86      Fe +3.67,+3.67,+3.67,+3.26,+3.67 Co +2.72,+2.72,+2.72,+2.72,+2.72
filling 2  42     24.665               P1           -133475.83004  2.867     Fe +3.67,+3.67,+3.67,+3.26,+3.67 Co +2.72,+2.72,+2.72,+2.72,+2.72
filling 3  42     24.651               P1           -133475.77614  2.827     Fe +3.67,+3.67,+3.67,+3.26,+3.67 Co +2.72,+2.72,+2.72,+2.72,+2.72

The same in HSE06+D4, polymorph S513
state      E (eV)         gap (eV)  moments (μB)
filling 2  -133198.84161  2.566     Fe +3.64,+3.65,+3.65,+3.24,+3.65 Co +2.69,+2.69,+2.69,+2.69,+2.69 Br |m| 0.00 to 0.11
filling 3  -133198.78427  2.564     Fe +3.64,+3.65,+3.65,+3.24,+3.65 Co +2.69,+2.69,+2.69,+2.69,+2.69 Br |m| 0.00 to 0.11

The primitive cell to which the supercells and wavevectors below refer, and its spins, polymorph S513
a =   6.5555   0.0207   0.0026  (Å; length 6.556)
b =  -3.2576   5.6253  -0.0178  (Å; length 6.501)
c =  -1.2065  -1.7485  28.0445  (Å; length 28.125)
element  fractional position   moment (μB)
Fe       0.9697 0.6961 0.7218  +3.67
Fe       0.2273 0.9620 0.4972  +3.67
Fe       0.8941 0.2957 0.4972  +3.67
Fe       0.9637 0.2474 0.0310  +3.26
Fe       0.5616 0.6298 0.4973  +3.67
Co       0.8170 0.8943 0.2736  +2.72
Co       0.6355 0.0289 0.7216  +2.72
Co       0.4834 0.2276 0.2733  +2.72
Co       0.3038 0.3630 0.7218  +2.72
Co       0.1499 0.5608 0.2731  +2.72

Collinear spin orders in r²SCAN+U, polymorph S513: the lowest 14 of 32, each against parallel spins in its own supercell (rows of the matrix on the primitive cell)
supercell    spins                 above parallel (meV a primitive cell)  gap (eV)
100/010/001  udddduuuuu            -6.410                                 2.83
100/010/001  udduduuuuu            -5.752                                 2.83
100/010/001  uuuduuuuuu            -0.661                                 2.82
100/010/001  uddudduduu            1.144                                  2.83
100/010/001  uddudduuud            1.518                                  2.83
100/010/001  uuududdddd            2.031                                  2.86
100/010/001  uddddududu            2.548                                  2.85
101/011/002  duuddduuddudduuuduuu  3.061                                  2.92
100/010/001  uddudududu            3.093                                  2.86
100/011/002  ududuuddduuuduuduuud  4.049                                  2.87
100/011/002  udduduuuuuuddduddddd  4.421                                  2.87
100/011/002  uuddddduuudduuuudddu  4.457                                  2.89
100/010/001  uddudddddd            5.418                                  2.85
100/010/001  uudddduuuu            5.899                                  2.83

The order that is called the lowest from here on, polymorph S513
udddduuuuu in 100/010/001

Heisenberg fit, E = −Σ J s·s′ over pairs of unit spins within 9.5 Å, polymorph S513: 32 orders, rms energy 9.536 meV, rms miss of an order that is left out 1.364 meV
pair   distance (Å)  pairs a cell  J (meV)         error (meV)
Co–Co  3.75–3.80     12            0.797           0.035
Co–Co  6.50–6.56     15            -0.042          0.030
Co–Co  7.51–7.58     12            -0.298          0.030
Co–Fe  3.76–3.79     6             0.764           0.045
Co–Fe  6.62–6.67     15            0.021           0.044
Co–Fe  6.92–6.92     1             -0.011          0.147
Co–Fe  7.23–7.23     1             -0.015          0.134
Co–Fe  7.51–7.66     23            -0.173          0.028
Co–Fe  8.17–8.23     2             not determined
Co–Fe  8.48–8.64     32            -0.004          0.022
Co–Fe  8.73–8.77     2             not determined
Co–Fe  9.03–9.19     2             not determined
Co–Fe  9.47–9.47     1             not determined
Fe–Fe  3.75–3.79     9             0.579           0.045
Fe–Fe  6.50–6.67     18            0.001           0.031
Fe–Fe  7.51–7.66     12            -0.233          0.032
Fe–Fe  8.49–8.56     6             0.019           0.033
Fe–Fe  9.26–9.30     2             not determined

Our DFT code, HSE06, polymorph S513, the lowest order, run in supercell 100/010/001
Crystal: 42 atoms, lattice volume = 1035.921 Å³
Magnetization: 3.0000 μB (207.0000 up, 204.0000 down)
Absolute magnetization: 35.3564 μB (∫|ρ↑−ρ↓|, with the PAW one-centre terms)
E sigma→0 (E₀):  -133188.657394 eV

Our DFT code, HSE06, polymorph S513, a rival (udduduuuuu in 100/010/001), run in supercell 100/010/001
Crystal: 42 atoms, lattice volume = 1035.921 Å³
Magnetization: 11.0000 μB (211.0000 up, 200.0000 down)
Absolute magnetization: 35.3694 μB (∫|ρ↑−ρ↓|, with the PAW one-centre terms)
E sigma→0 (E₀):  -133188.656565 eV

That rival above the lowest order, polymorph S513. It is the closest among the orders that fit one supercell with the lowest, kept their moments before the hybrid and differ from it in the fitted pairs' alignments. The hybrid's difference is rounded to a hundredth of a meV
functional  meV a primitive cell
r²SCAN+U    0.658
HSE06       0.830

Classical Monte Carlo on the fitted couplings, without anisotropy, polymorph S513. Those that aren't determined keep the damped fit's own values. The order parameter m is the root of the spins' share in their strongest wavevector, and the other columns are the largest cell's. χ is from the net moment's mean square with nothing subtracted, so in a cell with a net moment it grows with the cell
T (K)  m, 720 spins  m, 1280 spins  m, 2880 spins  C (k_B a spin)  χ (μB/T a spin)  net moment / saturation  wavevector
0.8    0.907         0.775          0.775          1.04            0.525            0.008                    0 0.167 0.5
1.06   0.872         0.796          0.736          0.98            0.48             0.008                    0 0.167 0.5
1.41   0.847         0.707          0.713          1.07            0.468            0.009                    0 0.167 0.5
1.87   0.795         0.683          0.619          1.02            0.652            0.013                    0 0.167 0.5
2.31   0.748         0.632          0.378          1.01            0.629            0.014                    0.083 0.083 0.5
3.07   0.611         0.453          0.279          0.96            0.699            0.017                    0.083 0.083 0
4.07   0.406         0.374          0.252          1.24            0.51             0.016                    0.083 0.833 0.5
5.04   0.360         0.319          0.223          1.31            0.634            0.021                    0.083 0 0

Peaks in that Monte Carlo, polymorph S513
spins  peak of m's variance (K)  maximum of smoothed C (K)  its height (k_B a spin)
720    2.05                      5                          1.31
1280   1.75                      6.23                       1.39
2880   2.55                      4.37                       1.25
peak of m's variance for 8 sets of couplings drawn from the fit's errors, each cooled through half as many temperatures, 720 spins (K): 4.01, 3.18, 1.31, 1.52, 2.23, 4.97, 4.03, 2.88
their standard deviation (K): 1.29
m at the lowest temperature (0.603 K), from the smallest cell to the largest: 0.933, 0.678, 0.804
the largest cell's strongest wavevector at the 22 temperatures below the peak: 0 0.167 0.5 at 20; 0.083 0.083 0.5 at 2
its highest m there: 0.804

The lowest order after its own relaxation in r²SCAN+U+D4, polymorph S513
state         atoms  volume (Å³ an atom)  space group  E (eV)         gap (eV)  moments (μB)
lowest order  42     24.665               P1           -133475.83645  2.862     Fe +3.66,-3.67,-3.67,-3.26,-3.67 Co +2.72,+2.72,+2.72,+2.72,+2.72



Our DFT code, the lowest of the runs with spin–orbit coupling, polymorph S513. Fully relativistic potentials give this energy a zero of its own.
  R²SCAN+U gives a shell that isn't half full too little orbital moment, in an f shell by several times, so its orbital and total
  moments here are unreliable
Magnetization: |M| = 2.9929 μB,  M = (+2.1165, -0.0003, +2.1160) μB
E sigma→0 (E₀):  -133364.846631 eV
--- Hubbard shell moments (per corrected site; Tr N in electrons; μ in μ_B) ---
  shell 0 (Fe): Tr N=6.2584  μ_S=(+2.6334, +0.0000, +2.6335)  μ_L=(+0.0380, +0.0010, +0.0398)  μ=(+2.6714, +0.0010, +2.6732)
  shell 1 (Fe): Tr N=6.2573  μ_S=(-2.6347, -0.0000, -2.6347)  μ_L=(-0.0381, -0.0001, -0.0411)  μ=(-2.6727, -0.0001, -2.6758)
  shell 2 (Fe): Tr N=6.2570  μ_S=(-2.6349, -0.0000, -2.6349)  μ_L=(-0.0380, -0.0006, -0.0411)  μ=(-2.6729, -0.0006, -2.6761)
  shell 3 (Fe): Tr N=6.2569  μ_S=(-2.6103, -0.0001, -2.6098)  μ_L=(-0.0529, -0.0005, -0.0302)  μ=(-2.6632, -0.0005, -2.6400)
  shell 4 (Fe): Tr N=6.2571  μ_S=(-2.6349, -0.0000, -2.6349)  μ_L=(-0.0381, -0.0001, -0.0411)  μ=(-2.6729, -0.0001, -2.6760)
  (the other shells' lines are left out)

Our DFT code, high-frequency dielectric tensor by linear response in HSE06, polymorph S513, and the hybrid's share of exact exchange
  3.807    0.019   -0.001
  0.019    3.852   -0.001
 -0.001   -0.001    3.245
3 / trace = 3 / 10.903 = 0.275
Our DFT code warned that the k-mesh looks too coarse for this response.

On the structure relaxed in r2SCAN+EpsX+D4, polymorph S513 (42 atoms, P1, 24.203 Å³ an atom). The gaps are between the points of a coarse k-mesh, and so are upper limits
method and order                E (eV)         gap (eV)  net moment (μB)  moments (μB)
r2SCAN+EpsX+D4, lowest order    -133448.07785  4.256     3.0              Fe +3.68,-3.68,-3.69,-3.28,-3.68 Co +2.73,+2.73,+2.73,+2.73,+2.73
r2SCAN+EpsX+D4, parallel spins  -133448.07109  4.25      35.0             Fe +3.68,+3.68,+3.69,+3.28,+3.68 Co +2.73,+2.73,+2.73,+2.73,+2.73
HSE06+D4, lowest order          -133198.95046  2.517     3.0              Fe +3.63,-3.63,-3.64,-3.22,-3.63 Co +2.67,+2.68,+2.68,+2.68,+2.68 Br |m| 0.00 to 0.11

The lowest order's own cell after that relaxation, and its moments over 0.3 μB, polymorph S513
a =   6.5180   0.0212   0.0027  (Å; length 6.518)
b =  -3.2385   5.5967  -0.0183  (Å; length 6.466)
c =  -1.1992  -1.7423  27.8181  (Å; length 27.898)
element  fractional position   moment (μB)
Fe       0.9704 0.6964 0.7212  +3.68
Fe       0.2258 0.9611 0.4972  -3.68
Fe       0.8929 0.2954 0.4972  -3.69
Fe       0.9655 0.2489 0.0310  -3.28
Fe       0.5606 0.6297 0.4973  -3.68
Co       0.8153 0.8936 0.2741  +2.73
Co       0.6362 0.0293 0.7210  +2.73
Co       0.4817 0.2269 0.2737  +2.73
Co       0.3043 0.3633 0.7212  +2.73
Co       0.1482 0.5600 0.2736  +2.73

Starting structure, polymorph S526, as r²SCAN+rVV10 relaxed it
atoms  volume (Å³ an atom)
42     23.764

Our DFT code, linear response in r²SCAN+U, polymorph S526, in a first state, with U in = Co 4.0 eV, Fe 4.0 eV, cell repeated 2×1×1
Crystal: 84 atoms, lattice volume = 1996.208 Å³
Fe (atom 3 and its equivalents): n₀ = 6.2270, χ₀ = -0.0673 eV⁻¹, χ = -0.0542 eV⁻¹, U = 3.569 eV
Fe (atom 4 and its equivalents): n₀ = 6.2547, χ₀ = -0.0796 eV⁻¹, χ = -0.0630 eV⁻¹, U = 3.316 eV
Fe (atom 5 and its equivalents): n₀ = 6.2556, χ₀ = -0.0793 eV⁻¹, χ = -0.0628 eV⁻¹, U = 3.297 eV
Fe (atom 6 and its equivalents): n₀ = 6.2415, χ₀ = -0.1119 eV⁻¹, χ = -0.0751 eV⁻¹, U = 4.202 eV
Fe (atom 7 and its equivalents): n₀ = 6.2557, χ₀ = -0.0797 eV⁻¹, χ = -0.0631 eV⁻¹, U = 3.309 eV
Co (atom 8 and its equivalents): n₀ = 7.2695, χ₀ = -0.0929 eV⁻¹, χ = -0.0683 eV⁻¹, U = 3.879 eV
Co (atom 9 and its equivalents): n₀ = 7.2690, χ₀ = -0.0937 eV⁻¹, χ = -0.0686 eV⁻¹, U = 3.894 eV
Co (atom 10 and its equivalents): n₀ = 7.2788, χ₀ = -0.1030 eV⁻¹, χ = -0.0713 eV⁻¹, U = 4.111 eV
(the other sites' lines are left out, though they count in each element's mean)

Our DFT code, linear response in r²SCAN+U, polymorph S526, in the lowest state of the search below, with U in = Co 3.93 eV, Fe 3.54 eV, cell repeated 2×1×1
Crystal: 84 atoms, lattice volume = 1996.208 Å³
Fe (atom 3 and its equivalents): n₀ = 6.2370, χ₀ = -0.0719 eV⁻¹, χ = -0.0558 eV⁻¹, U = 4.011 eV
Fe (atom 4 and its equivalents): n₀ = 6.2669, χ₀ = -0.0854 eV⁻¹, χ = -0.0651 eV⁻¹, U = 3.657 eV
Fe (atom 5 and its equivalents): n₀ = 6.2677, χ₀ = -0.0846 eV⁻¹, χ = -0.0648 eV⁻¹, U = 3.623 eV
Fe (atom 6 and its equivalents): n₀ = 6.2456, χ₀ = -0.1248 eV⁻¹, χ = -0.0795 eV⁻¹, U = 4.324 eV
Fe (atom 7 and its equivalents): n₀ = 6.2677, χ₀ = -0.0856 eV⁻¹, χ = -0.0652 eV⁻¹, U = 3.657 eV
Co (atom 8 and its equivalents): n₀ = 7.2717, χ₀ = -0.0939 eV⁻¹, χ = -0.0683 eV⁻¹, U = 3.986 eV
Co (atom 9 and its equivalents): n₀ = 7.2711, χ₀ = -0.0945 eV⁻¹, χ = -0.0686 eV⁻¹, U = 4.002 eV
Co (atom 10 and its equivalents): n₀ = 7.2874, χ₀ = -0.1094 eV⁻¹, χ = -0.0733 eV⁻¹, U = 4.206 eV
(the other sites' lines are left out, though they count in each element's mean)



Occupation-matrix control in r²SCAN+U, polymorph S526, Fe with 6 electrons: 9 of 9 starts converged (the shell has 5 high-spin fillings), and the lowest 9 are listed
start                         above lowest (eV an ion)  gap (eV)  moments (μB)
↑ z2 xz yz x2-y2 xy, ↓ z2     0.0000                    2.48      O |m| 0.08 to 0.14 Fe |m| 3.23 to 3.65 Co |m| 2.49 to 2.71
↑ z2 xz yz x2-y2 xy, ↓ xy     0.0011                    2.48      O |m| 0.08 to 0.14 Fe |m| 3.23 to 3.65 Co |m| 2.49 to 2.71
↑ z2 xz yz x2-y2 xy, ↓ x2-y2  0.0028                    2.48      O |m| 0.08 to 0.14 Fe |m| 3.23 to 3.65 Co |m| 2.49 to 2.71
↑ z2 xz yz x2-y2 xy, ↓ yz     0.0060                    2.48      O |m| 0.08 to 0.14 Fe |m| 3.23 to 3.65 Co |m| 2.49 to 2.71
↑ z2 xz yz x2-y2 xy, ↓ xz     0.0065                    2.48      O |m| 0.08 to 0.14 Fe |m| 3.23 to 3.65 Co |m| 2.49 to 2.71
↑ z2 xz yz xy, ↓ xz yz        0.7070                    1.67      O |m| 0.08 to 0.14 Fe |m| 1.93 to 3.31 Co |m| 2.49 to 2.71
↑ xz yz x2-y2 xy, ↓ xz yz     1.2332                    1.73      Fe |m| 1.69 to 1.94 Co |m| 2.50 to 2.71
↑ xz yz x2-y2, ↓ xz yz x2-y2  1.2780                    2.52      Fe |m| 0.00 to 0.03 Co |m| 2.50 to 2.71
↑ xz yz xy, ↓ xz yz xy        1.2816                    2.53      Fe |m| 0.00 to 0.03 Co |m| 2.50 to 2.71

Occupation-matrix control in r²SCAN+U, polymorph S526, Co with 7 electrons: 12 of 12 starts converged (the shell has 10 high-spin fillings), and the lowest 10 are listed
start                            above lowest (eV an ion)  gap (eV)  moments (μB)
↑ z2 xz yz x2-y2 xy, ↓ z2 xz     0.0000                    2.48      O |m| 0.08 to 0.14 Fe |m| 3.23 to 3.65 Co |m| 2.49 to 2.71
↑ z2 xz yz x2-y2 xy, ↓ x2-y2 xy  0.0000                    2.48      O |m| 0.08 to 0.14 Fe |m| 3.23 to 3.65 Co |m| 2.49 to 2.71
↑ z2 xz yz x2-y2 xy, ↓ z2 yz     0.0043                    2.43      O |m| 0.08 to 0.14 Fe |m| 3.23 to 3.65 Co |m| 2.49 to 2.71
↑ z2 xz yz x2-y2 xy, ↓ xz x2-y2  0.0126                    2.42      O |m| 0.08 to 0.14 Fe |m| 3.23 to 3.65 Co |m| 2.49 to 2.71
↑ z2 xz yz x2-y2 xy, ↓ z2 x2-y2  0.0126                    2.42      O |m| 0.08 to 0.14 Fe |m| 3.23 to 3.65 Co |m| 2.49 to 2.71
↑ z2 xz yz x2-y2 xy, ↓ yz x2-y2  0.0184                    2.41      O |m| 0.08 to 0.14 Fe |m| 3.23 to 3.65 Co |m| 2.49 to 2.71
↑ z2 xz yz x2-y2 xy, ↓ yz xy     0.1320                    2.14      O |m| 0.08 to 0.14 Fe |m| 3.23 to 3.65 Co |m| 2.49 to 2.68 Br |m| 0.00 to 0.10
↑ z2 xz yz x2-y2 xy, ↓ xz xy     0.1334                    2.13      O |m| 0.08 to 0.14 Fe |m| 3.23 to 3.65 Co |m| 2.49 to 2.68 Br |m| 0.00 to 0.10
↑ z2 xz yz x2-y2 xy, ↓ xz yz     0.1387                    2.13      O |m| 0.08 to 0.14 Fe |m| 3.23 to 3.65 Co |m| 2.49 to 2.69 Br |m| 0.00 to 0.10
↑ z2 xz yz x2-y2 xy, ↓ z2 xy     0.5598                    2.09      O |m| 0.08 to 0.13 Fe |m| 3.20 to 3.65 Co |m| 2.53 to 2.77

U-ramping in r²SCAN+U, polymorph S526
share of U  E (eV)         gap (eV)
0           -133477.46732  0.171
0.1         -133476.65619  0.465
0.2         -133475.88333  0.744
0.4         -133474.43132  1.206
0.6         -133473.09327  1.601
0.8         -133471.86254  2.027
1           -133470.73016  2.482

The routes to the ground state at that U, polymorph S526. Each is named for its start, which the run is free to leave. The fillings tried have the nominal charge's count of electrons, or one within an electron of it. Where none of them beat the state that the search began with, an element's lowest filling is that state's
route                          E (eV)         gap (eV)  moments (μB)
lowest of all                  -133470.82291  2.503     Fe +3.29,-3.65,+3.65,-3.21,+3.65 Co +2.71,+2.71,-2.48,-2.71,+2.71
each element's lowest filling  -133470.7338   2.477     O +0.14,+0.08,+0.13 Fe +3.31,+3.65,+3.65,+3.23,+3.65 Co +2.71,+2.71,+2.49,+2.71,+2.71
Our code's search              -133470.82291  2.503     Fe +3.29,-3.65,+3.65,-3.21,+3.65 Co +2.71,+2.71,-2.48,-2.71,+2.71
U-ramping                      -133470.73016  2.482     O +0.14,+0.08,+0.13 Fe +3.31,+3.65,+3.65,+3.23,+3.65 Co +2.71,+2.71,+2.49,+2.71,+2.71

Unlike fillings after relaxation of the cell and atoms in r²SCAN+U+D4, polymorph S526. The spin orders are calculated on filling 1
state      atoms  volume (Å³ an atom)  space group  E (eV)         gap (eV)  moments (μB)
filling 1  42     24.627               P1           -133475.59764  2.929     O +0.12,+0.06,+0.11 Fe +3.32,+3.67,+3.67,+3.26,+3.67 Co +2.73,+2.73,+2.52,+2.73,+2.72
filling 2  42     24.616               P1           -133475.5772   2.898     O +0.12,+0.06,+0.11 Fe +3.32,+3.67,+3.67,+3.26,+3.67 Co +2.73,+2.73,+2.52,+2.73,+2.72
filling 3  42     24.631               P1           -133475.59417  2.919     O +0.12,+0.06,+0.11 Fe +3.32,+3.67,+3.67,+3.26,+3.67 Co +2.72,+2.73,+2.52,+2.73,+2.72

The primitive cell to which the supercells and wavevectors below refer, and its spins, polymorph S526
a =   6.5001   0.0330   0.0153  (Å; length 6.500)
b =  -3.2102   5.6713  -0.0288  (Å; length 6.517)
c =  -0.5722  -3.5046  27.9895  (Å; length 28.214)
element  fractional position   moment (μB)
Fe       0.0065 0.0500 0.0126  +3.32
Fe       0.3752 0.7876 0.4871  +3.67
Fe       0.7974 0.5960 0.7104  +3.67
Fe       0.5265 0.1968 0.9625  +3.26
Fe       0.9574 0.3164 0.2633  +3.67
Co       0.4646 0.9298 0.7106  +2.73
Co       0.2899 0.9829 0.2635  +2.73
Co       0.4505 0.8869 0.0319  +2.52
Co       0.7081 0.4544 0.4871  +2.73
Co       0.1305 0.2620 0.7101  +2.72

Collinear spin orders in r²SCAN+U, polymorph S526: the lowest 14 of 38, each against parallel spins in its own supercell (rows of the matrix on the primitive cell)
supercell    spins                 above parallel (meV a primitive cell)  gap (eV)
100/010/001  uuddddddud            -70.476                                2.96
100/010/001  udddududdd            -68.591                                2.96
101/011/002  uuddudddududddddudud  -67.717                                2.98
101/011/002  uudduuddddududdduduu  -65.769                                3.03
100/010/001  uudddddddd            -65.712                                2.96
101/011/002  uuddudddddududdduduu  -65.344                                3.03
101/011/002  uuddudddddududddudud  -65.275                                3.03
101/011/002  uuddudududududddudud  -62.630                                2.95
100/010/001  uuddududuu            -62.488                                2.96
100/010/001  uudduudddu            -55.386                                2.94
100/011/002  udduuudududdudddudud  -53.462                                3.04
101/010/002  uuuuudddudddddduduuu  -34.456                                2.95
101/011/002  uuduuuuudddduddduduu  -32.942                                2.95
100/010/001  uduududddu            -31.613                                2.90

The order that is called the lowest from here on, polymorph S526
uuddddddud in 100/010/001





Classical Monte Carlo on the fitted couplings, without anisotropy, polymorph S526. Those that aren't determined keep the damped fit's own values. The order parameter m is the root of the spins' share in their strongest wavevector, and the other columns are the largest cell's. χ is from the net moment's mean square with nothing subtracted, so in a cell with a net moment it grows with the cell
T (K)  m, 720 spins  m, 1280 spins  m, 2880 spins  C (k_B a spin)  χ (μB/T a spin)  net moment / saturation  wavevector
3.97   0.587         0.606          0.602          1.07            1.47             0.029                    0.5 0.5 0
5      0.576         0.564          0.558          1.23            1.54             0.034                    0 0 0
6.52   0.533         0.516          0.516          1.14            2.31             0.047                    0 0 0
8.65   0.440         0.428          0.446          1.48            1.09             0.036                    0 0 0.5
10.7   0.439         0.401          0.382          1.01            2.2              0.060                    0 0 0
14.2   0.401         0.364          0.340          0.76            1.33             0.054                    0 0 0
18.8   0.372         0.357          0.329          0.44            0.456            0.035                    0 0 0.5
23.3   0.326         0.309          0.266          0.40            0.408            0.038                    0 0 0

Peaks in that Monte Carlo, polymorph S526
spins  peak of m's variance (K)  maximum of smoothed C (K)  its height (k_B a spin)
720    9.85                      8.65                       1.43
1280   9.56                      8.65                       1.41
2880   12.35                     7.51                       1.41
peak of m's variance for 8 sets of couplings drawn from the fit's errors, each cooled through half as many temperatures, 720 spins (K): 5.45, 6.56, 5.88, 3.46, 9.14, 2.95, 7.3, 6.78
their standard deviation (K): 2.02
m at the lowest temperature (2 K), from the smallest cell to the largest: 0.650, 0.648, 0.675
the largest cell's strongest wavevector at the 26 temperatures below the peak: 0 0 0 at 13; 0.5 0.5 0 at 7; 0 0 0.5 at 4; 0.5 0.5 0.5 at 2
its highest m there: 0.675, too low to establish an order with one wavevector

The lowest order after its own relaxation in r²SCAN+U+D4, polymorph S526
state         atoms  volume (Å³ an atom)  space group  E (eV)         gap (eV)  moments (μB)
lowest order  42     24.625               P1           -133475.67338  2.998     Fe +3.29,+3.67,-3.67,-3.25,-3.67 Co -2.72,-2.73,-2.50,+2.72,-2.72



Our DFT code, the lowest of the runs with spin–orbit coupling, polymorph S526. Fully relativistic potentials give this energy a zero of its own.
  R²SCAN+U gives a shell that isn't half full too little orbital moment, in an f shell by several times, so its orbital and total
  moments here are unreliable
Magnetization: |M| = 12.9902 μB,  M = (-0.0006, -12.9902, +0.0005) μB
E sigma→0 (E₀):  -133364.677928 eV
--- Hubbard shell moments (per corrected site; Tr N in electrons; μ in μ_B) ---
  shell 0 (Fe): Tr N=6.2442  μ_S=(+0.0000, +3.6951, +0.0000)  μ_L=(-0.0009, +0.0341, +0.0010)  μ=(-0.0009, +3.7292, +0.0011)
  shell 1 (Fe): Tr N=6.2511  μ_S=(+0.0000, +3.7309, +0.0000)  μ_L=(+0.0008, +0.0388, +0.0029)  μ=(+0.0008, +3.7696, +0.0030)
  shell 2 (Fe): Tr N=6.2535  μ_S=(-0.0003, -3.7294, -0.0001)  μ_L=(-0.0131, -0.0530, -0.0057)  μ=(-0.0133, -3.7823, -0.0058)
  shell 3 (Fe): Tr N=6.2556  μ_S=(-0.0002, -3.6817, -0.0001)  μ_L=(-0.0105, -0.0618, -0.0080)  μ=(-0.0106, -3.7436, -0.0082)
  shell 4 (Fe): Tr N=6.2521  μ_S=(-0.0002, -3.7300, +0.0001)  μ_L=(-0.0120, -0.0528, +0.0051)  μ=(-0.0122, -3.7828, +0.0052)
  (the other shells' lines are left out)

Our DFT code, high-frequency dielectric response in HSE06, polymorph S526
The run left the spins that it started with, so it sets no share of exact exchange, and the final method is HSE06+D4.

On the structure relaxed in HSE06+D4, polymorph S526 (42 atoms, P1, 23.866 Å³ an atom). The gaps are between the points of a coarse k-mesh, and so are upper limits
method and order          E (eV)         gap (eV)  net moment (μB)  moments (μB)
HSE06+D4, lowest order    -133199.04059  2.631     -13.0            Fe +3.23,+3.63,-3.63,-3.21,-3.63 Co -2.67,-2.67,-2.45,+2.67,-2.67 Br |m| 0.00 to 0.11
HSE06+D4, parallel spins  -133198.91328  2.564     35.0             O +0.16,+0.09,+0.15 Fe +3.26,+3.63,+3.63,+3.22,+3.63 Co +2.68,+2.67,+2.47,+2.67,+2.67 Br |m| 0.00 to 0.11

The lowest order's own cell after that relaxation, and its moments over 0.3 μB, polymorph S526
a =   6.4519   0.0345   0.0265  (Å; length 6.452)
b =  -3.1848   5.6180  -0.0462  (Å; length 6.458)
c =  -0.5192  -3.5324  27.5893  (Å; length 27.819)
element  fractional position   moment (μB)
Fe       0.9932 0.0340 0.0124  +3.23
Fe       0.3762 0.7878 0.4876  +3.63
Fe       0.7984 0.6026 0.7100  -3.63
Fe       0.5163 0.1960 0.9641  -3.21
Fe       0.9615 0.3136 0.2643  -3.63
Co       0.4654 0.9358 0.7101  -2.67
Co       0.2943 0.9805 0.2644  -2.67
Co       0.4445 0.8851 0.0309  -2.45
Co       0.7093 0.4549 0.4876  +2.67
Co       0.1317 0.2688 0.7096  -2.67

Starting structure, polymorph S533, as r²SCAN+rVV10 relaxed it
atoms  volume (Å³ an atom)
42     23.761

Our DFT code, linear response in r²SCAN+U, polymorph S533, in a first state, with U in = Co 4.0 eV, Fe 4.0 eV, cell repeated 2×1×1
Crystal: 84 atoms, lattice volume = 1995.885 Å³
Fe (atom 3 and its equivalents): n₀ = 6.2580, χ₀ = -0.0805 eV⁻¹, χ = -0.0610 eV⁻¹, U = 3.979 eV
Fe (atom 4 and its equivalents): n₀ = 6.2553, χ₀ = -0.0793 eV⁻¹, χ = -0.0628 eV⁻¹, U = 3.299 eV
Fe (atom 5 and its equivalents): n₀ = 6.2571, χ₀ = -0.0799 eV⁻¹, χ = -0.0632 eV⁻¹, U = 3.312 eV
Fe (atom 6 and its equivalents): n₀ = 6.2550, χ₀ = -0.0788 eV⁻¹, χ = -0.0603 eV⁻¹, U = 3.901 eV
Fe (atom 7 and its equivalents): n₀ = 6.2555, χ₀ = -0.0793 eV⁻¹, χ = -0.0628 eV⁻¹, U = 3.297 eV
Co (atom 8 and its equivalents): n₀ = 7.2726, χ₀ = -0.0934 eV⁻¹, χ = -0.0685 eV⁻¹, U = 3.894 eV
Co (atom 9 and its equivalents): n₀ = 7.2720, χ₀ = -0.0933 eV⁻¹, χ = -0.0684 eV⁻¹, U = 3.892 eV
Co (atom 10 and its equivalents): n₀ = 7.2677, χ₀ = -0.0927 eV⁻¹, χ = -0.0682 eV⁻¹, U = 3.868 eV
(the other sites' lines are left out, though they count in each element's mean)

Our DFT code, linear response in r²SCAN+U, polymorph S533, in the lowest state of the search below, with U in = Co 3.89 eV, Fe 3.56 eV, cell repeated 2×1×1
Crystal: 84 atoms, lattice volume = 1995.885 Å³
Fe (atom 3 and its equivalents): n₀ = 6.2679, χ₀ = -0.0859 eV⁻¹, χ = -0.0633 eV⁻¹, U = 4.152 eV
Fe (atom 4 and its equivalents): n₀ = 6.2672, χ₀ = -0.0847 eV⁻¹, χ = -0.0660 eV⁻¹, U = 3.336 eV
Fe (atom 5 and its equivalents): n₀ = 6.2690, χ₀ = -0.0852 eV⁻¹, χ = -0.0663 eV⁻¹, U = 3.348 eV
Fe (atom 6 and its equivalents): n₀ = 6.2654, χ₀ = -0.0840 eV⁻¹, χ = -0.0631 eV⁻¹, U = 3.932 eV
Fe (atom 7 and its equivalents): n₀ = 6.2660, χ₀ = -0.0846 eV⁻¹, χ = -0.0660 eV⁻¹, U = 3.336 eV
Co (atom 8 and its equivalents): n₀ = 7.2758, χ₀ = -0.0950 eV⁻¹, χ = -0.0693 eV⁻¹, U = 3.902 eV
Co (atom 9 and its equivalents): n₀ = 7.2753, χ₀ = -0.0949 eV⁻¹, χ = -0.0692 eV⁻¹, U = 3.900 eV
Co (atom 10 and its equivalents): n₀ = 7.2712, χ₀ = -0.0945 eV⁻¹, χ = -0.0691 eV⁻¹, U = 3.880 eV
(the other sites' lines are left out, though they count in each element's mean)
